# Thermal expansion and heat capacity: Na2Cu4TeCl8, polymorph F1

The nominal charges in Na2Cu4TeCl8 are Na +1, Cu +2, Te -2 and Cl -1.

Thermal expansion and heat capacity of polymorph F1, from harmonic phonons in the learned potential
Polymorph F1's values are those of ordering F1-1 (P1, 15 atoms) alone. It stands for 100% of the weight at 300 K, which is its own and that of any other orderings that weren't calculated and are assigned to it. It is periodic, so disorder among the sites isn't included.
| At 300 K | Value | Error bar | The bar covers |
| --- | --- | --- | --- |
| Volume expansion, first order (10⁻⁶/K) | 102.8 | ±4.4 | supercell, mesh and strain |
| Grüneisen parameter, αBV/Cv | 1.01 | ±0.05 | supercell, mesh and strain |
| Cp (J/(K mol of atoms)) | 24.44 | ±0.09 | supercell, mesh and strain; the expansion's bar |
| Vibrational entropy (J/(K mol of atoms)) | 41.00 | ±0.01 | supercell, mesh and strain |
| Static bulk modulus (GPa) | 16.7 | ±0.1 | supercell, mesh and strain |
| Cp (J/(g K)) | 0.515 | ±0.002 | supercell, mesh and strain; the expansion's bar |
| Debye temperature of the hot limit, from the mean square frequency (K) | 314 | not calculated | nothing |

Linear expansion of F1 at 300 K, to first order (10⁻⁶/K)
| Run | Along a | Along b | Along c | Least principal value | Middle | Greatest |
| --- | --- | --- | --- | --- | --- | --- |
| Main | 16.2 | 41.2 | 25.2 | 4.3 | 28.0 | 70.5 |
| Repeated with other settings | 18.2 | 47.2 | 24.6 | 5.7 | 28.2 | 73.3 |

Against temperature
| T (K) | Volume expansion, first order (10⁻⁶/K) | Volume expansion, quasi-harmonic over volume (10⁻⁶/K) | Cp, first order (J/(g K)) | Bulk modulus, quasi-harmonic over volume (GPa) |
| --- | --- | --- | --- | --- |
| 100 | 81.4 | none | 0.371 | none |
| 200 | 98.6 | none | 0.480 | none |
| 300 | 102.8 | none | 0.515 | none |
| 400 | 104.3 | none | 0.533 | none |

Sources of the error bar on the first-order volume expansion of F1, added in quadrature
| Source | Arithmetic | Change (10⁻⁶/K) |
| --- | --- | --- |
| supercell, mesh and strain | 107.16 − 102.78 | 4.38 |

Limits and warnings
No bar covers anharmonicity beyond the quasi-harmonic level or the functional's error.
For F1 the route over volume gave too little to compare with, so the expansion's bar lacks the two theories' difference, which may be its largest part.
For these phonons DFT's structure of F1 was relaxed afresh in the learned potential, which changed it by 2.3% in volume and up to 0.61 Å in an atom's place. The phonons are those of the result, which can differ from the search's structure too.
With the force constants interpolated between the supercell's own wave vectors, F1 has imaginary modes down to 0.12i THz, which are left out of any sum that meets them. At q = (0, 1/8, 0) in the conventional cell's reciprocal axes, interpolation gives 0.11i THz, and a supercell that holds that wave vector gives 0.20 THz. So that mode is an artefact of the interpolation.
In F1 47% of the rms force at 300 K isn't harmonic, so its values at that temperature and above are rough.
No separate long-range electric term is added to the phonons, so the splitting of longitudinal from transverse optical modes is missing at Γ and rough near it.
Values above room temperature assume that the phase survives.

Wall time and hardware
The relaxation and the phonons at rest, under strain and at each volume, with their tests, in the learned potential, for F1 (15 atoms in the cell): 6 s on one H100 and 20 CPU cores, both shared with up to five other calculations.
